# Powder patterns and thermal motion: V2CrGeF20, polymorph F3

DFT here is VASP in r²SCAN+rVV10. “The potential” is a learned interatomic potential.

The nominal charges in V2CrGeF20 are V +5, Cr +6, Ge +4 and F -1.

Conventional cell of ordering F3-8 in DFT, without thermal expansion
Polymorph F3 is an ensemble of orderings. Patterns were simulated for ordering F3-8 (P1, 48 atoms), ordering F3-3 (P1, 48 atoms) and ordering F3-1 (P1, 48 atoms), which stand for 57%, 31% and 11% of its weight at 300 K, each for itself and for any uncalculated orderings that are assigned to it. The drawn pattern is their sum with those weights. Each is a periodic ordering, so disorder within a crystal isn't included. The tables here are for ordering F3-8 alone.
| Space group | a (Å) | b | c | α (°) | β | γ |
| --- | --- | --- | --- | --- | --- | --- |
| P1 | 5.393 | 10.517 | 12.740 | 107.5 | 102.2 | 90.0 |

Its highest X-ray peaks from 2θ = 3.1° to 70°, simulated for a wavelength of 1.5406 Å and lines 0.12° wide, each given by the reflection that adds the most at its top, and how far the learned potential's own cell would shift that
| h k l | d (Å) | 2θ (°) | Peak's height (highest = 100) | Shift in 2θ (°) |
| --- | --- | --- | --- | --- |
| 0 0 1 | 11.848 | 7.46 | 82 | −0.09 |
| 0 1 0 | 10.005 | 8.83 | 88 | −0.11 |
| 0 1 1 | 6.695 | 13.21 | 58 | −0.13 |
| 0 1 −2 | 5.966 | 14.84 | 58 | −0.25 |
| 0 2 0 | 5.003 | 17.72 | 72 | −0.23 |
| 1 0 −3 | 3.559 | 25.00 | 100 | −0.14 |

Mean square displacements in ordering F3-8 at 300 K, in the learned potential (Å²)
| F | V | Cr | Ge |
| --- | --- | --- | --- |
| 0.0569 | 0.0401 | 0.0259 | 0.0240 |

Limits and warnings
Texture, absorption, anomalous scattering and diffuse scattering are left out.
No thermal expansion could be calculated for ordering F3-8, so its cell is the static one, and a warm sample's lines would shift.
No thermal expansion could be calculated for ordering F3-3, so its cell is the static one, and a warm sample's lines would shift.
No thermal expansion could be calculated for ordering F3-1, so its cell is the static one, and a warm sample's lines would shift.
Each ordering is periodic, so lines that come only from its order would be weaker, broader or absent in a disordered sample.
The neutron pattern is the nuclei's alone, with no magnetic lines.
With the force constants interpolated between the supercell's own wave vectors, ordering F3-8 has imaginary modes down to 0.23i THz, which are left out of any sum that meets them. At q = (0, −1/2, −1/2) in the conventional cell's reciprocal axes, interpolation gives 0.17i THz, and a supercell that holds that wave vector gives 0.19i THz. So the potential has a weak instability there, and values that hang on the lowest modes are unsure.
With the force constants interpolated between the supercell's own wave vectors, ordering F3-3 has imaginary modes down to 0.40i THz, which are left out of any sum that meets them. At q = (0, 1/2, 1/2) in the conventional cell's reciprocal axes, interpolation gives 0.39i THz, and a supercell that holds that wave vector gives 0.23i THz. So the potential has a weak instability there, and values that hang on the lowest modes are unsure.
With the force constants interpolated between the supercell's own wave vectors, ordering F3-1 has imaginary modes down to 0.42i THz, which are left out of any sum that meets them. At q = (0, 1/2, 1/2) in the conventional cell's reciprocal axes, interpolation gives 0.42i THz, and a supercell that holds that wave vector gives 0.24i THz. So the potential has a weak instability there, and values that hang on the lowest modes are unsure.
In ordering F3-8 51% of the rms force at 300 K isn't harmonic, so its values at that temperature and above are rough.
In ordering F3-3 48% of the rms force at 300 K isn't harmonic, so its values at that temperature and above are rough.
In ordering F3-1 60% of the rms force at 300 K isn't harmonic, so its values at that temperature and above are rough.
No separate long-range electric term is added to the phonons, so the splitting of longitudinal from transverse optical modes is missing at Γ and rough near it.
